# Thermoelectric transport: Sn2B2OF8, polymorph S1

The nominal charges in Sn2B2OF8 are Sn +2, B +3, O -2 and F -1.

Seebeck coefficient from the bands alone at 300 K, by net doping, for S1 with a gap of 7.14 eV, in μV/K (VASP, r²SCAN with spin–orbit coupling; BoltzTraP2; ± is the largest change with a tenth of the k-points left out)
| State | Carriers | 10¹⁸ per cm³ | 10¹⁹ | 10²⁰ | 10¹⁹, with the rate following the density of states |
| --- | --- | --- | --- | --- | --- |
| S1 | holes | +674 | +476 ± 1 | +279 | +443 |
| S1 | electrons | −623 | −426 ± 1 | −238 | −338 |

No power factor or zT
Neither is given for holes and electrons, since their scattering wasn't calculated.
